# A search for the first reaction for S1: Zn3BP3O12

Its self-consistent runs, the preliminary ones and those for corrections included. Energies and band edges depend on the cutoff and k-points, and different programs and functionals share no zero
| Program | Functional | Cutoff (eV) | Cell | Å³/atom | k-points | Energy (eV) | Pressure (GPa) | Largest force (eV/Å) |
| --- | --- | --- | --- | --- | --- | --- | --- | --- |
| VASP | r2scan+rvv10 (spin) | 500 | B1P1O4 | 10.578 | 14 | −54.27957 |  | 0.0778 |
| VASP | r2scan+rvv10 | 600 | B1P1O4 | 10.249 | 14 | −54.29818 | 0.011 | 0.0051 |
| VASP | r2scan+rvv10 | 600 | B1P1O4 | 10.249 | 48 | −54.29821 | −0.064 | 0.0052 |
| VASP | r2scan+rvv10 (spin) | 500 | Zn4B6O13 | 9.021 | 4 | −206.47246 |  | 0.1612 |
| VASP | r2scan+rvv10 | 600 | Zn4B6O13 | 8.992 | 4 | −206.46932 | 0.078 | 0.0063 |
| VASP | r2scan+rvv10 | 600 | Zn4B6O13 | 8.992 | 10 | −206.47009 | 0.102 | 0.0051 |
| VASP | r2scan+rvv10 (spin) | 500 | Zn12P12O42 | 11.162 | 4 | −597.01555 |  | 0.3752 |
| VASP | r2scan+rvv10 | 600 | Zn12P12O42 | 10.908 | 4 | −597.24446 | −0.000 | 0.0108 |
| VASP | r2scan+rvv10 | 600 | Zn12P12O42 | 10.908 | 13 | −597.24611 | 0.113 | 0.0100 |
| VASP | r2scan+rvv10 | 600 | C1O2 | 650.000 | 1 | −25.19194 | −0.000 | 0.0065 |
| VASP | r2scan+rvv10 | 600 | C1O2 | 650.000 | 1 | −25.19194 | −0.000 | 0.0066 |
| VASP | r2scan+rvv10 (spin) | 500 | C4O8 | 17.268 | 4 | −101.83379 |  | 0.3835 |
| VASP | r2scan+rvv10 | 600 | C4O8 | 13.412 | 4 | −102.13508 | −0.073 | 0.0234 |
| VASP | r2scan+rvv10 | 600 | C4O8 | 13.446 | 4 | −102.13466 | −0.009 | 0.0006 |
| VASP | r2scan+rvv10 | 600 | C4O8 | 13.446 | 15 | −102.13500 | −0.185 | 0.0004 |
| VASP | r2scan+rvv10 (spin) | 500 | C4O8 | 14.733 | 6 | −102.00402 |  | 0.3249 |
| VASP | r2scan+rvv10 | 600 | C4O8 | 13.441 | 4 | −102.13432 | −0.039 | 0.0099 |
| VASP | r2scan+rvv10 | 600 | C4O8 | 13.441 | 15 | −102.13514 | −0.208 | 0.0097 |
| VASP | r2scan+rvv10 (spin) | 500 | C2O4 | 14.759 | 18 | −50.96311 |  | 0.3321 |
| VASP | r2scan+rvv10 | 600 | C2O4 | 13.429 | 15 | −51.01568 | −0.078 | 0.0307 |
| VASP | r2scan+rvv10 | 600 | C2O4 | 13.429 | 60 | −51.01582 | −0.233 | 0.0301 |
| VASP | r2scan+rvv10 (spin) | 500 | Zn2C2O6 | 9.345 | 13 | −87.47356 |  | 0.1089 |
| VASP | r2scan+rvv10 | 600 | Zn2C2O6 | 9.238 | 10 | −87.49467 | 0.017 | 0.0009 |
| VASP | r2scan+rvv10 | 600 | Zn2C2O6 | 9.238 | 32 | −87.49446 | −0.023 | 0.0006 |
